# Searches of neighbouring compositions: Mg5Sn4O2F14

DFT here is VASP in r²SCAN+rVV10. “The potential” is a learned interatomic potential.

Mg2Sn2OF6, as DFT relaxed it:
P21; a 7.164, b 4.997, c 8.736, α 90.0, β 98.7, γ 90.0
Mg 2a 0.856 0.238 0.563
Mg 2a 0.645 0.743 0.422
Sn 2a 0.618 0.746 0.829
Sn 2a 0.118 0.775 0.894
O 2a 0.135 0.103 0.045
F 2a 0.475 0.368 0.780
F 2a 0.900 0.918 0.437
F 2a 0.743 0.579 0.636
F 2a 0.911 0.043 0.761
F 2a 0.405 0.568 0.459
F 2a 0.763 0.420 0.365
Mg has 6 F at 1.92–2.07 Å; Sn has 3 O/F at 2.06–2.20 Å.

The relaxation of Mg2Sn2OF6 on the coarser k-mesh, printed by the script:
step   energy/eV  volume/Å³  force/(eV/Å)  pressure/GPa  cycles
   1  -224.39735    314.974        0.3274         0.371      12
   2  -224.40377    308.704         0.286         0.882      13
   3  -224.42495    309.671        0.0467         0.121      14
   4   -224.4266    309.174        0.0185         0.026      12

VASP's OSZICAR for Mg2Sn2OF6, on the final 5×4×3 k-mesh:
       N       E                     dE             d eps       ncg     rms          rms(c)
DAV:   1    -0.224379482542E+03   -0.22438E+03   -0.38903E+00  8720   0.255E+01    0.163E+00
DAV:   2    -0.224409100683E+03   -0.29618E-01   -0.39122E-01  9048   0.663E+00    0.112E+00
DAV:   3    -0.224425598025E+03   -0.16497E-01   -0.96473E-02  9056   0.249E+00    0.645E-01
DAV:   4    -0.224428713597E+03   -0.31156E-02   -0.12270E-02  9072   0.129E+00    0.326E-01
DAV:   5    -0.224428921539E+03   -0.20794E-03   -0.57931E-03  8784   0.588E-01    0.720E-02
DAV:   6    -0.224429118912E+03   -0.19737E-03   -0.72919E-04  8896   0.248E-01    0.412E-02
DAV:   7    -0.224429008959E+03    0.10995E-03   -0.24935E-04  7752   0.114E-01    0.172E-02
DAV:   8    -0.224428965356E+03    0.43602E-04   -0.47961E-05  5096   0.919E-02    0.744E-03
DAV:   9    -0.224428917285E+03    0.48072E-04   -0.25104E-05  4960   0.657E-02    0.323E-03
DAV:  10    -0.224428914264E+03    0.30206E-05   -0.79946E-06  3704   0.442E-02
   1 F= -.22442891E+03 E0= -.22442891E+03  d E =-.243494E-28

Mg3Sn2OF8, as DFT relaxed it:
P-1; a 7.132, b 7.529, c 7.536, α 81.6, β 86.6, γ 84.0
Mg 2i 0.831 0.966 0.407
Mg 2i 0.499 0.920 0.208
Mg 2i 0.826 0.118 0.009
Sn 2i 0.802 0.443 0.422
Sn 2i 0.237 0.442 0.121
O 2i 0.922 0.487 0.662
F 2i 0.303 0.231 0.650
F 2i 0.664 0.118 0.230
F 2i 0.062 0.658 0.955
F 2i 0.989 0.953 0.174
F 2i 0.645 0.278 0.856
F 2i 0.335 0.072 0.023
F 2i 0.972 0.172 0.445
F 2i 0.329 0.981 0.394
Mg has 6 F at 1.87–2.04 Å; Sn has 2 or 3 O/F at 2.04–2.26 Å.

The relaxation of Mg3Sn2OF8 on the coarser k-mesh, printed by the script:
step   energy/eV  volume/Å³  force/(eV/Å)  pressure/GPa  cycles
   1  -266.14638    404.128        0.3367         0.154      10
   2  -266.15365     396.09        0.3428          0.99      12
   3  -266.17573    398.374        0.0419         0.009      12
   4  -266.17633    397.719        0.0246         0.017      12

VASP's OSZICAR for Mg3Sn2OF8, on the final 4×3×3 k-mesh:
       N       E                     dE             d eps       ncg     rms          rms(c)
DAV:   1    -0.266126944458E+03   -0.26613E+03   -0.48563E+00  9408   0.229E+01    0.165E+00
DAV:   2    -0.266159715566E+03   -0.32771E-01   -0.45793E-01  9776   0.684E+00    0.113E+00
DAV:   3    -0.266174565965E+03   -0.14850E-01   -0.11800E-01  9776   0.274E+00    0.668E-01
DAV:   4    -0.266176746357E+03   -0.21804E-02   -0.13619E-02  9880   0.128E+00    0.409E-01
DAV:   5    -0.266177145265E+03   -0.39891E-03   -0.96584E-03  9280   0.665E-01    0.879E-02
DAV:   6    -0.266177411901E+03   -0.26664E-03   -0.15499E-03  9872   0.338E-01    0.423E-02
DAV:   7    -0.266177312601E+03    0.99300E-04   -0.47329E-04  8520   0.145E-01    0.206E-02
DAV:   8    -0.266177263797E+03    0.48804E-04   -0.10428E-04  6768   0.940E-02    0.141E-02
DAV:   9    -0.266177236739E+03    0.27058E-04   -0.30832E-05  5184   0.853E-02    0.601E-03
DAV:  10    -0.266177196219E+03    0.40520E-04   -0.16040E-05  4840   0.552E-02    0.444E-03
DAV:  11    -0.266177208051E+03   -0.11832E-04   -0.49605E-06  3968   0.392E-02    0.167E-03
DAV:  12    -0.266177213935E+03   -0.58848E-05   -0.42727E-06  3984   0.327E-02
   1 F= -.26617721E+03 E0= -.26617721E+03  d E =-.183323E-29

Mg5Sn5O2F16, as DFT relaxed it:
P1; a 6.842, b 7.273, c 9.471, α 67.5, β 73.4, γ 62.4
Mg 0.934 0.164 0.238
Mg 0.652 0.651 0.955
Mg 0.405 0.327 0.100
Mg 0.052 0.363 0.430
Mg 0.908 0.841 0.105
Sn 0.133 0.764 0.753
Sn 0.656 0.222 0.755
Sn 0.441 0.633 0.342
Sn 0.130 0.187 0.859
Sn 0.687 0.843 0.562
O 0.927 0.017 0.878
O 0.808 0.798 0.757
F 0.463 0.533 0.153
F 0.121 0.969 0.108
F 0.768 0.366 0.365
F 0.190 0.224 0.260
F 0.601 0.437 0.895
F 0.430 0.164 0.970
F 0.384 0.868 0.858
F 0.083 0.094 0.587
F 0.144 0.599 0.017
F 0.857 0.495 0.600
F 0.956 0.657 0.307
F 0.904 0.383 0.038
F 0.958 0.926 0.430
F 0.672 0.762 0.106
F 0.327 0.374 0.446
F 0.693 0.105 0.186
Mg has 6 O/F at 1.88–2.19 Å; Sn has 3 to 5 O/F at 2.09–2.48 Å.

The relaxation of Mg5Sn5O2F16 on the coarser k-mesh, printed by the script:
step   energy/eV  volume/Å³  force/(eV/Å)  pressure/GPa  cycles
   1  -282.34759    386.836        0.4027         0.368      13
   2  -282.35125    379.142        0.4295         1.161      12
   3  -282.38242    381.893        0.0463         0.062      13
   4   -282.3828    382.348        0.0343        -0.072      14

VASP's OSZICAR for Mg5Sn5O2F16, on the final 4×4×3 k-mesh:
       N       E                     dE             d eps       ncg     rms          rms(c)
DAV:   1    -0.282483695064E+03   -0.28248E+03   -0.50096E+00 12936   0.299E+01    0.276E+00
DAV:   2    -0.282368416759E+03    0.11528E+00   -0.81453E-01 13888   0.133E+01    0.110E+00
DAV:   3    -0.282382494909E+03   -0.14078E-01   -0.19758E-01 14144   0.386E+00    0.909E-01
DAV:   4    -0.282385749169E+03   -0.32543E-02   -0.15510E-02 13712   0.163E+00    0.668E-01
DAV:   5    -0.282387777633E+03   -0.20285E-02   -0.19162E-02 13504   0.124E+00    0.127E-01
DAV:   6    -0.282387980703E+03   -0.20307E-03   -0.25853E-03 14032   0.714E-01    0.441E-02
DAV:   7    -0.282387864307E+03    0.11640E-03   -0.54950E-04 13552   0.225E-01    0.236E-02
DAV:   8    -0.282387810124E+03    0.54183E-04   -0.48216E-05  7200   0.888E-02    0.158E-02
DAV:   9    -0.282387594502E+03    0.21562E-03   -0.99755E-05  7656   0.745E-02    0.471E-03
DAV:  10    -0.282387597050E+03   -0.25476E-05   -0.12560E-05  5744   0.718E-02
   1 F= -.28238760E+03 E0= -.28238760E+03  d E =-.676162E-28

The lowest states of the two searches for Mg3Sn2OF8, in the potential:
group  atoms  Å³/atom  meV/atom
P-1       28    14.43       0.0
P1        28    14.56       6.6
P1        28    14.12       7.4
P1        28    14.37       9.6
P1        28    13.21       9.6
P1        56    14.86      10.5
P1        28    14.27      12.9
P1        56    14.83      13.5
P1        28    14.36      15.7
P1        28    15.13      15.8
P1        28    13.19      23.9
P1        28    15.03      24.1

The lowest of them:
P-1; a 7.194, b 7.549, c 7.549, α 82.5, β 84.6, γ 86.4
Mg 2i 0.170 0.593 0.036
Mg 2i 0.501 0.791 0.078
Mg 2i 0.174 0.991 0.885
Sn 2i 0.193 0.576 0.563
Sn 2i 0.766 0.880 0.551
O 2i 0.077 0.338 0.512
F 2i 0.693 0.346 0.772
F 2i 0.333 0.768 0.883
F 2i 0.935 0.042 0.342
F 2i 0.012 0.828 0.045
F 2i 0.350 0.142 0.725
F 2i 0.662 0.975 0.929
F 2i 0.027 0.551 0.829
F 2i 0.671 0.606 0.019
Mg has 6 F at 1.87–2.05 Å; Sn has 2 or 3 O/F at 2.03–2.23 Å.

The lowest states of the two searches for Mg2Sn2OF6, in the potential:
group  atoms  Å³/atom  meV/atom
P21       22    14.32       0.0
P-1       22    13.64       3.9
P-1       22    13.64       3.9
P-1       22    13.55       6.6
Cc        22    13.65       6.6
Cc        22    13.65       6.6
P1        44    13.56       7.6
P1        22    14.18       7.8
P1        22    14.42       8.1
P1        22    13.54       8.4
P1        44    13.50       8.5
P1        11    13.61      10.3

The lowest of them:
P21; a 7.170, b 5.003, c 8.908, α 90.0, β 99.7, γ 90.0
Mg 2a 0.857 0.737 0.562
Mg 2a 0.644 0.240 0.424
Sn 2a 0.620 0.240 0.822
Sn 2a 0.118 0.288 0.896
O 2a 0.130 0.608 0.049
F 2a 0.478 0.867 0.775
F 2a 0.899 0.414 0.439
F 2a 0.745 0.077 0.637
F 2a 0.917 0.547 0.759
F 2a 0.404 0.065 0.459
F 2a 0.756 0.917 0.370
Mg has 6 F at 1.91–2.08 Å; Sn has 3 O/F at 2.06–2.17 Å.

The lowest states of the two searches for Mg6Sn5O2F18, in the potential:
group  atoms  Å³/atom  meV/atom
P1        62    14.40       0.0
P1        62    14.33       0.9
P1        62    14.40       2.4
P1        62    14.51       2.4
P1        62    14.56       3.0
P1        62    14.53       4.4
P1        31    15.99      11.8
P1        31    15.18      12.7
P1        62    16.07      12.9
P1        62    16.01      13.2
P1        31    15.30      13.8
P1        31    15.83      13.9

The lowest of them:
P1; a 7.368, b 7.541, c 16.226, α 90.0, β 97.7, γ 92.3
Mg 0.280 0.051 0.362
Mg 0.689 0.599 0.655
Mg 0.322 0.955 0.148
Mg 0.769 0.445 0.877
Mg 0.673 0.194 0.489
Mg 0.928 0.846 0.567
Mg 0.912 0.162 0.360
Mg 0.414 0.820 0.555
Mg 0.029 0.687 0.000
Mg 0.542 0.187 0.008
Mg 0.521 0.682 0.006
Mg 0.028 0.192 0.000
Sn 0.024 0.908 0.817
Sn 0.489 0.926 0.827
Sn 0.577 0.439 0.192
Sn 0.060 0.454 0.211
Sn 0.756 0.170 0.683
Sn 0.153 0.217 0.580
Sn 0.863 0.678 0.365
Sn 0.371 0.574 0.387
Sn 0.829 0.874 0.155
Sn 0.241 0.348 0.836
O 0.260 0.080 0.812
O 0.814 0.601 0.195
O 0.888 0.104 0.580
O 0.099 0.572 0.332
F 0.963 0.259 0.875
F 0.587 0.608 0.902
F 0.506 0.132 0.122
F 0.111 0.776 0.120
F 0.487 0.738 0.668
F 0.835 0.349 0.430
F 0.007 0.924 0.329
F 0.454 0.235 0.412
F 0.131 0.230 0.304
F 0.357 0.853 0.432
F 0.682 0.379 0.592
F 0.924 0.721 0.669
F 0.504 0.780 0.121
F 0.141 0.120 0.108
F 0.946 0.644 0.879
F 0.579 0.439 0.059
F 0.254 0.749 0.822
F 0.357 0.952 0.265
F 0.701 0.460 0.755
F 0.591 0.255 0.896
F 0.058 0.939 0.953
F 0.479 0.933 0.962
F 0.009 0.310 0.711
F 0.935 0.439 0.002
F 0.518 0.063 0.561
F 0.743 0.016 0.414
F 0.009 0.718 0.481
F 0.341 0.571 0.512
F 0.788 0.754 0.035
F 0.793 0.119 0.032
F 0.270 0.625 0.993
F 0.281 0.248 0.970
F 0.796 0.274 0.253
F 0.675 0.743 0.547
F 0.121 0.128 0.453
F 0.194 0.929 0.593
Mg has 5 or 6 O/F at 1.87–2.23 Å; Sn has 3 or 4 O/F at 2.06–2.46 Å.

The lowest states of the two searches for Mg4Sn3O2F10, in the potential:
group  atoms  Å³/atom  meV/atom
P1        19    14.01       0.0
P-1       38    13.99       5.3
P-1       38    13.80       5.5
P1        38    13.54       7.3
P1        38    13.99       8.6
P1        19    13.83       8.6
P1        19    14.28      20.2
P1        19    14.57      21.7
P1        19    16.04      22.9
P1        19    14.56      23.7
P1        19    14.55      24.2
P1        19    15.18      25.0

The lowest of them:
P1; a 5.669, b 5.832, c 8.757, α 90.7, β 97.0, γ 111.8
Mg 0.815 0.034 0.467
Mg 0.194 0.662 0.596
Mg 0.506 0.212 0.627
Mg 0.370 0.412 0.329
Sn 0.504 0.824 0.025
Sn 0.953 0.589 0.149
Sn 0.113 0.172 0.930
O 0.209 0.924 0.075
O 0.274 0.478 0.102
F 0.477 0.243 0.846
F 0.675 0.718 0.346
F 0.882 0.367 0.607
F 0.566 0.912 0.618
F 0.173 0.662 0.365
F 0.533 0.180 0.390
F 0.260 0.669 0.819
F 0.371 0.445 0.557
F 0.016 0.184 0.311
F 0.111 0.962 0.591
Mg has 6 O/F at 1.86–2.18 Å; Sn has 3 O/F at 2.06–2.22 Å.

The lowest states of the two searches for Mg5Sn5O2F16, in the potential:
group  atoms  Å³/atom  meV/atom
P1        28    13.82       0.0
P1        56    14.06       4.1
P1        56    13.92       5.3
P1        56    14.37       6.9
P1        28    14.41       7.0
P1        56    13.92       7.2
P1        56    14.53       8.5
P1        28    14.64       9.3
P1        56    14.29       9.8
P1        56    13.96      10.2
P1        28    13.99      11.1
P1        28    14.11      11.8

The lowest of them:
P1; a 6.861, b 7.304, c 9.500, α 67.8, β 86.1, γ 62.3
Mg 0.067 0.600 0.237
Mg 0.345 0.395 0.956
Mg 0.597 0.570 0.101
Mg 0.950 0.207 0.430
Mg 0.094 0.055 0.104
Sn 0.870 0.478 0.752
Sn 0.345 0.011 0.760
Sn 0.558 0.034 0.341
Sn 0.868 0.956 0.862
Sn 0.308 0.594 0.565
O 0.072 0.105 0.877
O 0.185 0.452 0.756
F 0.535 0.315 0.154
F 0.882 0.923 0.106
F 0.236 0.273 0.365
F 0.813 0.514 0.261
F 0.397 0.667 0.894
F 0.568 0.860 0.970
F 0.611 0.268 0.861
F 0.923 0.319 0.585
F 0.855 0.383 0.017
F 0.144 0.905 0.598
F 0.046 0.042 0.304
F 0.096 0.580 0.039
F 0.040 0.650 0.428
F 0.327 0.135 0.103
F 0.676 0.179 0.445
F 0.309 0.711 0.185
Mg has 6 O/F at 1.88–2.23 Å; Sn has 3 or 4 O/F at 2.06–2.51 Å.

The lowest states of the two searches for Mg5Sn3O2F12, in the potential:
group  atoms  Å³/atom  meV/atom
P1        22    13.12       0.0
P1        22    13.13       0.0
P1        44    13.04       0.1
P1        22    13.00       0.7
P1        22    13.00       0.7
P1        44    12.98       0.7
P1        22    13.45       1.5
P1        44    13.06       2.3
P1        44    13.08       2.5
P1        44    13.06       3.5
P1        22    13.23       3.5
P1        22    13.16       4.2

The lowest of them:
P1; a 7.347, b 7.352, c 7.377, α 90.4, β 119.4, γ 118.7
Mg 0.051 0.507 0.587
Mg 0.997 0.002 0.012
Mg 0.500 0.489 0.511
Mg 0.983 0.496 0.982
Mg 0.494 0.507 0.002
Sn 0.568 0.024 0.021
Sn 0.968 0.934 0.464
Sn 0.427 0.916 0.445
O 0.754 0.859 0.116
O 0.165 0.783 0.514
F 0.230 0.570 0.911
F 0.264 0.171 0.354
F 0.640 0.579 0.327
F 0.854 0.185 0.945
F 0.250 0.213 0.973
F 0.260 0.568 0.296
F 0.701 0.426 0.991
F 0.729 0.793 0.711
F 0.332 0.464 0.670
F 0.123 0.810 0.090
F 0.791 0.451 0.660
F 0.836 0.259 0.337
Mg has 5 or 6 O/F at 1.89–2.17 Å; Sn has 3 O/F at 2.02–2.27 Å.
